# A search under pressure: Cs5K5Rb6Tl5Au6Cl18F9

DFT here is VASP in r²SCAN+rVV10.

Au at 5 GPa, as DFT relaxed it:
Fm-3m; a 4.064, b 4.064, c 4.064, α 90.0, β 90.0, γ 90.0
Au 4b 0.500 0.000 0.000
Au has 12 neighbours at 2.87 Å.

VASP's OSZICAR for Au at 5 GPa, and the stress from its OUTCAR, to which the script adds a correction for the finite basis (the Pulay stress):
       N       E                     dE             d eps       ncg     rms          rms(c)
DAV:   1    -0.494329528904E+02   -0.49433E+02   -0.59510E-01  8040   0.126E+01    0.528E+00
DAV:   2    -0.494201886378E+02    0.12764E-01   -0.84858E-03  7920   0.176E+00    0.349E+00
DAV:   3    -0.494195470279E+02    0.64161E-03   -0.33742E-03  7928   0.841E-01    0.624E-01
DAV:   4    -0.494194252640E+02    0.12176E-03   -0.28047E-04  7376   0.450E-01    0.304E-02
DAV:   5    -0.494194348971E+02   -0.96331E-05   -0.14398E-05  6760   0.379E-02    0.184E-02
DAV:   6    -0.494194370858E+02   -0.21887E-05   -0.35150E-07  6280   0.139E-02    0.121E-03
DAV:   7    -0.494194371558E+02   -0.69903E-07   -0.77743E-08  3824   0.277E-03
   1 F= -.49419437E+02 E0= -.49418959E+02  d E =-.955955E-03
  in kB      51.37849    51.37849    51.37849    -0.00000    -0.00000    -0.00000
  external pressure =       51.38 kB  Pullay stress =        0.00 kB

TlCl at 5 GPa, as DFT relaxed it:
Pm-3m; a 3.650, b 3.650, c 3.650, α 90.0, β 90.0, γ 90.0
Tl 1a 0.000 0.000 0.000
Cl 1b 0.500 0.500 0.500
Tl has 8 Cl at 3.16 Å.

VASP's OSZICAR for TlCl at 5 GPa, and the stress from its OUTCAR, to which the script adds a correction for the finite basis (the Pulay stress):
       N       E                     dE             d eps       ncg     rms          rms(c)
DAV:   1    -0.606767771661E+02   -0.60677E+02   -0.41850E-01  1584   0.593E+00    0.749E-01
DAV:   2    -0.606747132594E+02    0.20639E-02   -0.14801E-02  2064   0.150E+00    0.467E-01
DAV:   3    -0.606746483208E+02    0.64939E-04   -0.18683E-03  1552   0.620E-01    0.158E-01
DAV:   4    -0.606747113014E+02   -0.62981E-04   -0.10536E-04  1744   0.912E-02    0.342E-02
DAV:   5    -0.606747181706E+02   -0.68692E-05   -0.12060E-05  1568   0.343E-02    0.607E-03
DAV:   6    -0.606747200669E+02   -0.18963E-05   -0.81250E-07  1712   0.604E-03    0.218E-03
DAV:   7    -0.606747205981E+02   -0.53116E-06   -0.19956E-07  1392   0.265E-03
   1 F= -.60674721E+02 E0= -.60674721E+02  d E =-.115081E-14
  in kB      49.97561    49.97561    49.97561     0.00000    -0.00000    -0.00000
  external pressure =       49.98 kB  Pullay stress =        0.00 kB

K2TlF5 at 5 GPa, as DFT relaxed it:
Pnma; a 9.990, b 7.176, c 6.242, α 90.0, β 90.0, γ 90.0
K 8d 0.669 0.508 0.441
Tl 4c 0.994 0.250 0.431
F 4c 0.991 0.250 0.085
F 8d 0.927 0.958 0.330
F 4c 0.704 0.250 0.158
F 4c 0.818 0.250 0.622
K has 9 F at 2.53–2.96 Å; Tl has 7 F at 2.12–2.29 Å.

VASP's OSZICAR for K2TlF5 at 5 GPa, and the stress from its OUTCAR, to which the script adds a correction for the finite basis (the Pulay stress):
       N       E                     dE             d eps       ncg     rms          rms(c)
DAV:   1    -0.415521088570E+03   -0.41552E+03   -0.57074E+00  5792   0.184E+01    0.223E+00
DAV:   2    -0.415520011317E+03    0.10773E-02   -0.45194E-01  6288   0.636E+00    0.126E+00
DAV:   3    -0.415526657929E+03   -0.66466E-02   -0.84016E-02  6976   0.140E+00    0.728E-01
DAV:   4    -0.415526764629E+03   -0.10670E-03   -0.97647E-03  7104   0.609E-01    0.223E-01
DAV:   5    -0.415526873915E+03   -0.10929E-03   -0.15508E-03  6456   0.385E-01    0.125E-01
DAV:   6    -0.415526924979E+03   -0.51064E-04   -0.41031E-04  7408   0.133E-01    0.110E-01
DAV:   7    -0.415526914512E+03    0.10467E-04   -0.59133E-05  4832   0.688E-02    0.321E-02
DAV:   8    -0.415526914031E+03    0.48088E-06   -0.19579E-05  3736   0.341E-02
   1 F= -.41552691E+03 E0= -.41552691E+03  d E =-.629118E-16
  in kB      47.21886    47.29452    46.90995     0.00000    -0.00000     0.00000
  external pressure =       47.14 kB  Pullay stress =        0.00 kB

Cs3Tl2Cl9 at 5 GPa, as DFT relaxed it:
R-3c; a 12.142, b 12.142, c 17.023, α 90.0, β 90.0, γ 120.0
Cs 18e 0.003 0.333 0.083
Tl 12c 0.333 0.667 0.310
Cl 18e 0.169 0.667 0.417
Cl 36f 0.153 0.482 0.248
Cs has 12 Cl at 3.33–3.54 Å; Tl has 6 Cl at 2.46–2.70 Å.

VASP's OSZICAR for Cs3Tl2Cl9 at 5 GPa, and the stress from its OUTCAR, to which the script adds a correction for the finite basis (the Pulay stress):
       N       E                     dE             d eps       ncg     rms          rms(c)
DAV:   1    -0.515227608431E+03   -0.51523E+03   -0.59489E+00  2832   0.117E+01    0.447E+00
DAV:   2    -0.515225887936E+03    0.17205E-02   -0.31793E-01  3144   0.299E+00    0.320E+00
DAV:   3    -0.515225839307E+03    0.48629E-04   -0.32362E-02  3024   0.768E-01    0.176E+00
DAV:   4    -0.515227657763E+03   -0.18185E-02   -0.99451E-03  3176   0.412E-01    0.237E-01
DAV:   5    -0.515227728565E+03   -0.70802E-04   -0.87294E-04  3048   0.131E-01    0.944E-02
DAV:   6    -0.515227767837E+03   -0.39272E-04   -0.26471E-04  3208   0.617E-02    0.212E-02
DAV:   7    -0.515227762666E+03    0.51715E-05   -0.13013E-05  1632   0.251E-02
   1 F= -.51522776E+03 E0= -.51522776E+03  d E =-.553815E-45
  in kB      49.89647    49.89647    49.95621    -0.00000    -0.00000     0.00000
  external pressure =       49.92 kB  Pullay stress =        0.00 kB

KCl at 5 GPa, as DFT relaxed it:
Pm-3m; a 3.560, b 3.560, c 3.560, α 90.0, β 90.0, γ 90.0
K 1a 0.000 0.000 0.000
Cl 1b 0.500 0.500 0.500
K has 8 Cl at 3.08 Å.

VASP's OSZICAR for KCl at 5 GPa, and the stress from its OUTCAR, to which the script adds a correction for the finite basis (the Pulay stress):
       N       E                     dE             d eps       ncg     rms          rms(c)
DAV:   1    -0.182975191024E+02   -0.18298E+02   -0.38239E-01  1328   0.314E+00    0.820E-01
DAV:   2    -0.182974983143E+02    0.20788E-04   -0.53743E-03  2080   0.387E-01    0.551E-01
DAV:   3    -0.182977788044E+02   -0.28049E-03   -0.13260E-03  1776   0.183E-01    0.144E-01
DAV:   4    -0.182977828119E+02   -0.40075E-05   -0.63786E-05  2064   0.461E-02    0.818E-02
DAV:   5    -0.182977899086E+02   -0.70967E-05   -0.20890E-05  1632   0.242E-02    0.139E-02
DAV:   6    -0.182977900610E+02   -0.15235E-06   -0.66992E-07  1744   0.413E-03
   1 F= -.18297790E+02 E0= -.18297790E+02  d E =-.643508E-36
  in kB      49.76237    49.76237    49.76237    -0.00000    -0.00000    -0.00000
  external pressure =       49.76 kB  Pullay stress =        0.00 kB

RbCl at 5 GPa, as DFT relaxed it:
Pm-3m; a 3.703, b 3.703, c 3.703, α 90.0, β 90.0, γ 90.0
Rb 1a 0.000 0.000 0.000
Cl 1b 0.500 0.500 0.500
Rb has 8 Cl at 3.21 Å.

VASP's OSZICAR for RbCl at 5 GPa, and the stress from its OUTCAR, to which the script adds a correction for the finite basis (the Pulay stress):
       N       E                     dE             d eps       ncg     rms          rms(c)
DAV:   1    -0.260268712508E+02   -0.26027E+02   -0.37695E-01  1280   0.253E+00    0.400E+00
DAV:   2    -0.260277717347E+02   -0.90048E-03   -0.16795E-02  2144   0.465E-01    0.233E+00
DAV:   3    -0.260282260138E+02   -0.45428E-03   -0.75455E-03  1952   0.264E-01    0.363E+00
DAV:   4    -0.260278476901E+02    0.37832E-03   -0.12491E-03  1968   0.105E-01    0.949E-01
DAV:   5    -0.260279662291E+02   -0.11854E-03   -0.34811E-04  1792   0.727E-02    0.112E+00
DAV:   6    -0.260279391824E+02    0.27047E-04   -0.13113E-04  1968   0.252E-02    0.123E-02
DAV:   7    -0.260279403408E+02   -0.11584E-05   -0.60062E-07  1504   0.333E-03    0.193E-02
DAV:   8    -0.260279406315E+02   -0.29070E-06   -0.41582E-07  1584   0.319E-03
   1 F= -.26027941E+02 E0= -.26027941E+02  d E =-.547639E-21
  in kB      49.68823    49.68823    49.68823     0.00000     0.00000    -0.00000
  external pressure =       49.69 kB  Pullay stress =        0.00 kB

CsCl at 5 GPa, as DFT relaxed it:
Pm-3m; a 3.878, b 3.878, c 3.878, α 90.0, β 90.0, γ 90.0
Cs 1a 0.000 0.000 0.000
Cl 1b 0.500 0.500 0.500
Cs has 8 Cl at 3.36 Å.

VASP's OSZICAR for CsCl at 5 GPa, and the stress from its OUTCAR, to which the script adds a correction for the finite basis (the Pulay stress):
       N       E                     dE             d eps       ncg     rms          rms(c)
DAV:   1    -0.365071984401E+02   -0.36507E+02   -0.45238E-01  1280   0.271E+00    0.152E+00
DAV:   2    -0.365076901280E+02   -0.49169E-03   -0.72195E-03  1792   0.441E-01    0.978E-01
DAV:   3    -0.365078810569E+02   -0.19093E-03   -0.17905E-03  1632   0.136E-01    0.257E-01
DAV:   4    -0.365079103247E+02   -0.29268E-04   -0.15385E-04  1472   0.464E-02    0.920E-02
DAV:   5    -0.365079184028E+02   -0.80781E-05   -0.99957E-06  1680   0.127E-02    0.280E-02
DAV:   6    -0.365079195035E+02   -0.11007E-05   -0.29590E-06  1600   0.467E-03    0.117E-02
DAV:   7    -0.365079200353E+02   -0.53180E-06   -0.30431E-07  1456   0.234E-03
   1 F= -.36507920E+02 E0= -.36507920E+02  d E =-.187523E-32
  in kB      49.69678    49.69678    49.69678     0.00000     0.00000    -0.00000
  external pressure =       49.70 kB  Pullay stress =        0.00 kB
